# Excerpts of the DFT runs: Ca2Mn2Al6Fe5HgO20

Calculated with VASP (r²SCAN+rVV10).

The nominal charges in Ca2Mn2Al6Fe5HgO20 are Ca +2, Mn +3, Al +3, Fe +2, Hg +2 and O -2.

VASP, the last line of OSZICAR for every state that had DFT:
polymorph F1, state F1-2, 36 atoms: 1 F= -.42493641E+03 E0= -.42492255E+03  d E =-.277242E-01  mag=    33.5448
    E0 / atoms = -424.92255 / 36 = -11.80340 eV
polymorph F1, state F1-1, 36 atoms: 1 F= -.42493602E+03 E0= -.42492208E+03  d E =-.278809E-01  mag=    33.5383
    E0 / atoms = -424.92208 / 36 = -11.80339 eV
polymorph F1, state F1-20, 36 atoms: 1 F= -.42478771E+03 E0= -.42477969E+03  d E =-.160304E-01  mag=    33.8300
    E0 / atoms = -424.77969 / 36 = -11.79944 eV
polymorph F1, state F1-113, 36 atoms: 1 F= -.42466449E+03 E0= -.42466429E+03  d E =-.382959E-03  mag=    29.9981
    E0 / atoms = -424.66429 / 36 = -11.79623 eV
polymorph F1, state F1-SQS, 36 atoms: 1 F= -.42314899E+03 E0= -.42313404E+03  d E =-.298969E-01  mag=    32.0006
    E0 / atoms = -423.13404 / 36 = -11.75372 eV
The same for the competing phases that are in no reaction up to 1200 K:
MnO, 2 atoms: 1 F= -.25562956E+02 E0= -.25562816E+02  d E =-.280709E-03  mag=     4.9984
    E0 / atoms = -25.56282 / 2 = -12.78141 eV
CaAl4O7, 24 atoms: 1 F= -.23809330E+03 E0= -.23809330E+03  d E =-.261644E-31
    E0 / atoms = -238.09330 / 24 = -9.92055 eV

VASP's OSZICAR for state F1-2:
       N       E                     dE             d eps       ncg     rms          rms(c)
DAV:   1     0.908160582651E+04    0.90816E+04   -0.11997E+05 74215   0.305E+03
DAV:   2     0.215723833742E+04   -0.69244E+04   -0.64345E+04 69125   0.121E+03
DAV:   3     0.849111766170E+02   -0.20723E+04   -0.19235E+04102941   0.912E+02
DAV:   4    -0.415815480439E+03   -0.50073E+03   -0.44674E+03110847   0.540E+02
DAV:   5    -0.551466022034E+03   -0.13565E+03   -0.12675E+03110340   0.367E+02
DAV:   6    -0.592198906436E+03   -0.40733E+02   -0.38944E+02113048   0.188E+02    0.968E+01
DAV:   7    -0.430011840094E+03    0.16219E+03   -0.33208E+02112976   0.228E+02    0.365E+01
DAV:   8    -0.425671414255E+03    0.43404E+01   -0.73903E+01111840   0.101E+02    0.256E+01
DAV:   9    -0.424110986752E+03    0.15604E+01   -0.28603E+01112144   0.525E+01    0.197E+01
DAV:  10    -0.424732180541E+03   -0.62119E+00   -0.11280E+01 96448   0.804E+01    0.165E+01
DAV:  11    -0.424631699527E+03    0.10048E+00   -0.56637E+00108712   0.316E+01    0.125E+01
DAV:  12    -0.424963426557E+03   -0.33173E+00   -0.25766E+00106968   0.375E+01    0.751E+00
DAV:  13    -0.424898613405E+03    0.64813E-01   -0.99884E-01102808   0.218E+01    0.332E+00
DAV:  14    -0.424925395661E+03   -0.26782E-01   -0.34634E-01112232   0.909E+00    0.247E+00
DAV:  15    -0.424945147419E+03   -0.19752E-01   -0.81139E-02108952   0.662E+00    0.192E+00
DAV:  16    -0.424943318645E+03    0.18288E-02   -0.38010E-02105272   0.443E+00    0.109E+00
DAV:  17    -0.424937087813E+03    0.62308E-02   -0.29478E-02109776   0.340E+00    0.768E-01
DAV:  18    -0.424936366434E+03    0.72138E-03   -0.10230E-02111520   0.229E+00    0.313E-01
DAV:  19    -0.424936558808E+03   -0.19237E-03   -0.28169E-03105792   0.113E+00    0.250E-01
DAV:  20    -0.424936420795E+03    0.13801E-03   -0.95944E-04110048   0.330E-01    0.112E-01
DAV:  21    -0.424936398181E+03    0.22614E-04   -0.30237E-04103096   0.267E-01    0.673E-02
DAV:  22    -0.424936408641E+03   -0.10460E-04   -0.15235E-04 89200   0.166E-01    0.377E-02
DAV:  23    -0.424936407564E+03    0.10769E-05   -0.34173E-05 58080   0.135E-01
   1 F= -.42493641E+03 E0= -.42492255E+03  d E =-.277242E-01  mag=    33.5448

VASP's OUTCAR for state F1-2, positions and forces, with the atoms in the order O O O O O O O O O O O O O O O O O O O O Al Al Al Al Al Al Ca Ca Mn Mn Fe Fe Fe Fe Fe Hg:
 POSITION                                       TOTAL-FORCE (eV/Angst)
 -----------------------------------------------------------------------------------
      2.99031      1.83670     11.79700        -0.003519     -0.004873     -0.005152
      1.53391     -0.53275     11.61615         0.000069      0.005307     -0.012776
      0.13901      1.99310      4.61746         0.004996      0.002242      0.005122
      3.02149      1.99971      4.82335        -0.006816      0.002073      0.008109
     -1.32526      3.07520      7.05634         0.004874      0.008889      0.005230
      4.43145     -0.57753     11.60143        -0.000096      0.001966     -0.010381
      1.54160      0.91578      9.52498        -0.001150     -0.009893     -0.001301
      4.04927      1.36572      2.49664         0.000547      0.007901      0.008799
      1.53525     -0.52504      4.61989         0.003781      0.006575      0.001680
      2.80594      0.18865      7.05424        -0.011218     -0.005773     -0.000840
      0.10649      1.83821     11.79642         0.003975     -0.005290     -0.005467
      0.24335     -1.25039      9.46474        -0.002088      0.005794     -0.005351
      4.42212     -1.78596     13.87670        -0.000713      0.000077     -0.011016
      0.16597      3.96680      1.53829        -0.008103     -0.001133      0.007687
      1.53326      2.85542      6.83435        -0.002953     -0.013187     -0.007228
      2.82605     -1.25405      9.47531         0.001899      0.004696     -0.006217
     -1.35472      1.07572      9.74403        -0.000281     -0.011129     -0.000733
      2.94361      4.18990      1.68050         0.006999      0.007187      0.004245
      4.44758     -0.56503      4.61505         0.002321      0.002297     -0.000530
      0.26034      0.20988      7.05856         0.008182     -0.002969      0.003607
      4.34407      0.09095      1.35297        -0.001737     -0.002944     -0.000072
      2.97805      0.25787     10.66167         0.001320      0.000113     -0.001731
      1.54338     -0.55162      8.27623        -0.000082      0.000601      0.000218
      4.41312     -2.27560     12.21281         0.000152     -0.000552     -0.002877
      4.43132      1.15813      4.17147         0.000053     -0.003378     -0.002153
      0.09931      0.25731     10.66020        -0.001162      0.000535     -0.001584
      1.78767      2.57311      2.90939         0.006676     -0.005142      0.003334
     -1.37088      0.62533     13.70327         0.000019     -0.001858     -0.001903
     -1.37164      1.18240      7.72769        -0.001428     -0.004209      0.001760
      1.56201      2.81276      8.87509         0.003684      0.004255      0.006676
     -1.34107      2.81492     10.76382        -0.001567     -0.001475     -0.002720
      2.99815      3.71726      5.82019        -0.002235     -0.000317      0.000452
     -1.26689      4.36410      2.70619        -0.013148     -0.009425      0.000856
      1.53536      1.15430      5.83323         0.007990      0.015819      0.006226
      0.11238      3.70053      5.75669         0.004236      0.004391      0.002776
      1.53472      1.63127      0.03356        -0.003478      0.002831      0.013256
 -----------------------------------------------------------------------------------
    total drift:                               -0.000825      0.000336      0.020350
